# Excerpts of the magnetic runs: GdHoScSnBr11 (part 1 of 3)

The nominal charges in GdHoScSnBr11 are Gd +3, Ho +3, Sc +3, Sn +2 and Br -1.

Starting structure, polymorph S347, from a relaxation in r²SCAN+rVV10 that didn't meet its tolerances
atoms  volume (Å³ an atom)
60     29.836

Our DFT code, linear response in r²SCAN+U, polymorph S347, in a first state, with U in = Gd 4.0 eV, Ho 4.0 eV, cell repeated 1×1×1
Crystal: 60 atoms, lattice volume = 1790.167 Å³
The response gave no U.

Mean energy of the shell's filled levels (eV), polymorph S347, and the U at which r²SCAN+U meets HSE06: U in + (HSE06 − at U in) / (at U in + 1 − at U in)
element  measured from                       HSE06   at U in  at U in + 1  U (eV)
Gd       the mean of the filled Br p levels  -4.809  -4.929   -5.475       3.78
Ho       the mean of the filled Br p levels  -4.337  -4.366   -4.957       3.95

Mean energy of the shell's filled levels (eV), polymorph S347, and the U at which r²SCAN+U meets HSE06: U in + (HSE06 − at U in) / (at U in + 1 − at U in)
element  measured from                       HSE06   at U in  at U in + 1  U (eV)
Gd       the mean of the filled Br p levels  -4.809  -4.813   -5.357       3.77
Ho       the mean of the filled Br p levels  -4.337  -4.352   -4.936       3.92

U by element, polymorph S347. The U used comes from the state before the last search, as the mean over that element's sites, and the last column is how far it moves when recalculated in that search's lowest state
element  U used (eV)  from              change (eV)
Gd       3.78         matched to HSE06  -0.01
Ho       3.95         matched to HSE06  -0.03

Occupation-matrix control in r²SCAN+U, polymorph S347, Ho with 10 electrons: 63 of 63 starts converged, and the lowest 14 end within 1 meV an ion of each other.
  
above lowest (eV an ion)  gap (eV)  moments (μB)
0.0000                    1.67      Gd |m| 7.02 to 7.02 Ho |m| 4.00 to 4.01

U-ramping in r²SCAN+U, polymorph S347
share of U  E (eV)         gap (eV)
0           -238414.0804   0.015
0.1         not converged

The routes to the ground state at that U, polymorph S347. Each is named for its start, which the run is free to leave. The fillings tried have the nominal charge's count of electrons, or one within an electron of it. Where none of them beat the state that the search began with, an element's lowest filling is that state's
route                          E (eV)         gap (eV)  moments (μB)
lowest of all                  -238420.96752  1.674     Gd +7.02,+7.02,+7.02,+7.02 Ho +4.01,+4.01,+4.00,+4.01
each element's lowest filling  -238420.96747  1.672     Gd +7.02,+7.02,+7.02,+7.02 Ho +4.01,+4.01,+4.00,+4.01
Our code's search              -238420.96751  1.676     Gd +7.02,+7.02,+7.02,+7.02 Ho +4.01,+4.01,+4.00,+4.01
U-ramping                      not converged            none

Unlike fillings after relaxation of the cell and atoms in r²SCAN+U+D4, polymorph S347. The spin orders are calculated on filling 1
state      atoms  volume (Å³ an atom)  space group  E (eV)         gap (eV)  moments (μB)
filling 1  60     30.791               P1           -238427.04053  1.613     Gd +7.02,+7.02,+7.02,+7.02 Ho +4.01,+4.01,+4.00,+4.01
filling 2  60     30.865               P1           -238416.25816  0.0       Sn +0.11,+0.00,+0.00,+0.00 Gd +7.02,-1.00,+3.02,+7.02 Ho +4.01,+2.53,+4.00,+4.01
filling 3  60     30.795               P1           -238424.47365  0.608     Gd +7.02,+7.02,+7.02,+7.02 Ho +4.01,-0.01,+4.00,+4.01

The same in HSE06+D4, polymorph S347
state      E (eV)         gap (eV)  moments (μB)
filling 1  -237934.3609   2.698     Gd +7.00,+7.00,+7.00,+7.00 Ho +4.00,+4.00,+3.99,+4.00
filling 3  -237932.43745  0.923     Gd +7.00,+7.00,+7.00,+7.00 Ho +4.00,-2.02,+3.99,+4.00
filling 2  -237927.73423  1.168     Gd +7.00,-1.01,+7.00,+7.00 Ho +4.00,+4.00,+3.99,+4.00

The primitive cell to which the supercells and wavevectors below refer, and its spins, polymorph S347
a =   8.0204  -0.0010  -0.0047  (Å; length 8.020)
b =   0.0078  12.9534  -0.0268  (Å; length 12.953)
c =   2.1785   2.2910  17.7764  (Å; length 18.055)
element  fractional position   moment (μB)
Gd       0.9522 0.1065 0.2306  +7.02
Gd       0.6995 0.6068 0.2261  +7.02
Gd       0.5162 0.6367 0.9709  +7.02
Gd       0.4549 0.1062 0.2294  +7.02
Ho       0.0172 0.6373 0.9735  +4.01
Ho       0.7717 0.1407 0.9817  +4.01
Ho       0.5921 0.1986 0.7328  +4.00
Ho       0.1991 0.6093 0.2273  +4.01

Collinear spin orders in r²SCAN+U, polymorph S347, with the occupation matrices held (which in tests changed such energies by up to about a third): the lowest 14 of 37, each against parallel spins in its own supercell (rows of the matrix on the primitive cell)
supercell    spins             above parallel (meV a primitive cell)  gap (eV)
200/010/001  uuuudududdddudud  -0.181                                 1.62
200/010/001  uuuuduuuddddudud  -0.135                                 1.62
200/010/001  uuuuduuudddduddd  -0.104                                 1.61
110/020/001  udduuuudduuddddu  -0.081                                 1.62
200/010/001  udduuuudduuddddu  -0.038                                 1.62
200/010/001  uudududdddududdu  0.001                                  1.61
200/010/001  udduuudduuuddduu  0.023                                  1.62
200/010/001  ddduudduuuudduud  0.041                                  1.62
100/010/001  udduduud          0.058                                  1.75
200/010/001  udduduuduuududdu  0.060                                  1.61
200/010/001  uuuuududddddudud  0.063                                  1.61
100/010/001  udduuudd          0.076                                  1.75
200/010/001  duuuuuuuduuudddd  0.166                                  1.61
100/010/001  uuuddudu          0.193                                  1.76

The order that is called the lowest from here on, polymorph S347
uuuudududdddudud in 200/010/001

Heisenberg fit, E = −Σ J s·s′ over pairs of unit spins within 10.0 Å, polymorph S347: 37 orders, rms energy 0.512 meV, rms miss of an order that is left out 0.108 meV
pair   distance (Å)  pairs a cell  J (meV)         error (meV)
Gd–Gd  3.99–4.03     2             -0.013          0.009
Gd–Gd  4.97–4.97     1             0.203           0.015
Gd–Gd  6.76–6.80     4             0.007           0.004
Gd–Gd  7.52–7.52     1             not determined
Gd–Gd  7.79–7.79     1             not determined
Gd–Gd  8.02–8.10     5             -0.012          0.004
Gd–Gd  8.75–8.88     6             not determined
Gd–Gd  9.03–9.07     2             not determined
Gd–Ho  4.00–4.02     4             -0.019          0.005
Gd–Ho  4.84–4.98     4             0.080           0.005
Gd–Ho  6.73–6.88     6             0.008           0.003
Gd–Ho  7.46–7.56     5             -0.003          0.004
Gd–Ho  7.71–7.89     3             -0.002          0.005
Gd–Ho  7.96–8.08     2             not determined
Gd–Ho  8.72–8.88     9             not determined
Gd–Ho  8.98–9.03     2             not determined
Gd–Ho  9.40–9.51     2             not determined
Gd–Ho  9.70–9.74     2             not determined
Gd–Ho  9.92–9.92     1             not determined
Ho–Ho  4.85–4.94     2             0.013           0.009
Ho–Ho  6.71–6.83     2             0.003           0.007
Ho–Ho  7.49–7.52     2             -0.008          0.007
Ho–Ho  8.02–8.02     4             0.000           0.004
Ho–Ho  8.52–8.70     4             not determined
Ho–Ho  8.83–8.96     6             not determined




Classical Monte Carlo on the fitted couplings, without anisotropy, polymorph S347. Those that aren't determined keep the damped fit's own values. The order parameter m is the root of the spins' share in their strongest wavevector, and the other columns are the largest cell's. χ is from the net moment's mean square with nothing subtracted, so in a cell with a net moment it grows with the cell
T (K)   m, 384 spins  m, 1536 spins  m, 4608 spins  C (k_B a spin)  χ (μB/T a spin)  net moment / saturation  wavevector
0.0595  0.843         0.810          0.829          1.02            25.6             0.006                    0.5 0 0.5
0.079   0.772         0.760          0.764          0.92            24.5             0.007                    0.5 0 0.5
0.105   0.703         0.636          0.680          1.00            27.5             0.009                    0.5 0 0.5
0.139   0.609         0.543          0.570          1.06            26.5             0.010                    0.5 0 0.5
0.185   0.490         0.419          0.370          1.04            28.8             0.012                    0.5 0 0.333
0.245   0.355         0.238          0.152          0.98            29.9             0.014                    0.5 0 0.333
0.325   0.292         0.170          0.105          0.67            28.5             0.016                    0.5 0 0.167
0.432   0.267         0.149          0.092          0.59            20.8             0.016                    0.5 0.125 0.833

Peaks in that Monte Carlo, polymorph S347
spins  peak of m's variance (K)  maximum of smoothed C (K)  its height (k_B a spin)
384    0.15                      0.16                       1.20
1536   0.19                      0.213                      1.16
4608   0.19                      0.213                      1.20
peak of m's variance for 8 sets of couplings drawn from the fit's errors, each cooled through half as many temperatures, 384 spins (K): 0.19, 0.09, 0.09, 0.09, 0.06, 0.15, 0.17, 0.22
their standard deviation (K): 0.06
m at the lowest temperature (0.0315 K), from the smallest cell to the largest: 0.920, 0.912, 0.903
the largest cell's strongest wavevector at the 26 temperatures below the peak: 0.5 0 0.5 at 22; 0.5 0 0.333 at 4
its highest m there: 0.903

The lowest order after its own relaxation in r²SCAN+U+D4, polymorph S347. A supercell has its own k-mesh, so this energy doesn't compare with the primitive cell's
state         atoms  volume (Å³ an atom)  space group  E (eV)         gap (eV)  moments (μB)
lowest order  120    30.791               P1           -476854.08152  1.618     Gd +7.02,+7.02,+7.02,+7.02,-7.02,-7.02,-7.02,-7.02 Ho -4.01,+4.01,-4.00,+4.01,+4.01,-4.01,+4.00,-4.01



Our DFT code, the run with spin–orbit coupling, polymorph S347. Fully relativistic potentials give this energy a zero of its own.
  R²SCAN+U gives a shell that isn't half full too little orbital moment, in an f shell by several times, so its orbital and total
  moments here are unreliable
Magnetization: |M| = 0.0000 μB,  M = (-0.0000, +0.0000, +0.0000) μB
E sigma→0 (E₀):  -476133.476955 eV
--- Hubbard shell moments (per corrected site; Tr N in electrons; μ in μ_B) ---
  shell 0 (Gd): Tr N=7.0323  μ_S=(+6.9372, +0.0000, -0.0000)  μ_L=(+0.0162, +0.0002, -0.0001)  μ=(+6.9533, +0.0002, -0.0001)
  shell 1 (Gd): Tr N=7.0323  μ_S=(+6.9372, +0.0000, -0.0000)  μ_L=(+0.0160, +0.0001, -0.0001)  μ=(+6.9532, +0.0001, -0.0001)
  shell 2 (Gd): Tr N=7.0320  μ_S=(+6.9375, +0.0000, -0.0000)  μ_L=(+0.0162, +0.0001, -0.0000)  μ=(+6.9536, +0.0001, -0.0000)
  shell 3 (Gd): Tr N=7.0324  μ_S=(+6.9370, -0.0000, +0.0000)  μ_L=(+0.0161, -0.0002, +0.0001)  μ=(+6.9532, -0.0002, +0.0001)
  shell 4 (Ho): Tr N=10.0006  μ_S=(-3.8894, -0.0003, +0.0001)  μ_L=(-1.0677, -0.0025, +0.0006)  μ=(-4.9571, -0.0027, +0.0006)
  (the other shells' lines are left out)

Our DFT code, high-frequency dielectric tensor by linear response in HSE06, polymorph S347, and the hybrid's share of exact exchange
  4.420    0.004   -0.000
  0.004    3.392    0.087
 -0.000    0.088    4.236
3 / trace = 3 / 12.048 = 0.249
Our DFT code warned that the k-mesh looks too coarse for this response.

On the structure relaxed in r2SCAN+EpsX+D4, polymorph S347 (120 atoms, P1, 30.427 Å³ an atom). The gaps are between the points of a coarse k-mesh, and so are upper limits
method and order                E (eV)         gap (eV)  net moment (μB)  moments (μB)
r2SCAN+EpsX+D4, lowest order    -476766.43058  3.765     0.0              Gd +7.02,+7.02,+7.02,+7.02,-7.02,-7.02,-7.02,-7.02 Ho -4.01,+4.01,-4.01,+4.01,+4.01,-4.01,+4.01,-4.01
r2SCAN+EpsX+D4, parallel spins  -476766.43066  3.591     88.0             Gd +7.02,+7.02,+7.02,+7.02,+7.02,+7.02,+7.02,+7.02 Ho +4.01,+4.01,+4.01,+4.01,+4.01,+4.01,+4.01,+4.01
HSE06+D4, lowest order          -475868.83222  2.732     0.0              Gd +7.00,+7.00,+7.00,+7.00,-7.00,-7.00,-7.00,-7.00 Ho -4.00,+4.00,-3.99,+4.00,+4.00,-4.00,+3.99,-4.00

The lowest order's own cell after that relaxation, and its moments over 0.3 μB, polymorph S347
a =  -0.0094 -12.8498   0.0194  (Å; length 12.850)
b = -16.0243  -0.0001   0.0073  (Å; length 16.024)
c =  -2.1789  -2.2830 -17.7280  (Å; length 18.007)
element  fractional position   moment (μB)
Gd       0.8935 0.0240 0.7694  +7.02
Gd       0.3937 0.1504 0.7739  +7.02
Gd       0.3634 0.2418 0.0289  +7.02
Gd       0.8937 0.2725 0.7706  +7.02
Ho       0.3628 0.4913 0.0267  -4.01
Ho       0.8587 0.1142 0.0182  +4.01
Ho       0.8008 0.2038 0.2675  -4.01
Ho       0.3912 0.4005 0.7729  +4.01
Gd       0.8935 0.5240 0.7694  -7.02
Gd       0.3937 0.6504 0.7739  -7.02
Gd       0.3634 0.7418 0.0289  -7.02
Gd       0.8937 0.7725 0.7706  -7.02
Ho       0.3628 0.9913 0.0267  +4.01
Ho       0.8587 0.6142 0.0182  -4.01
Ho       0.8008 0.7038 0.2675  +4.01
Ho       0.3912 0.9005 0.7729  -4.01

Starting structure, polymorph S354, from a relaxation in r²SCAN+rVV10 that didn't meet its tolerances
atoms  volume (Å³ an atom)
30     30.100

Our DFT code, linear response in r²SCAN+U, polymorph S354, in the lowest state of the search below, with U in = Gd 4.0 eV, Ho 4.0 eV, cell repeated 1×1×1
Crystal: 30 atoms, lattice volume = 902.998 Å³
The response gave no U.

Mean energy of the shell's filled levels (eV), polymorph S354, and the U at which r²SCAN+U meets HSE06: U in + (HSE06 − at U in) / (at U in + 1 − at U in)
element  measured from                       HSE06   at U in  at U in + 1  U (eV)
Gd       the mean of the filled Br p levels  -4.81   -4.928   -5.475       3.78
Ho       the mean of the filled Br p levels  -4.437  -4.485   -5.072       3.92

U by element, polymorph S354. The U used comes from the state before the last search, as the mean over that element's sites, and the last column is how far it moves when recalculated in that search's lowest state
element  U used (eV)  from                           change (eV)
Gd       4.0          not calculated: a trial value  -0.22
Ho       4.0          not calculated: a trial value  -0.08

Occupation-matrix control in r²SCAN+U, polymorph S354, Ho with 10 electrons: 63 of 63 starts converged (its two orbital bases give 63 distinct high-spin fillings), and the lowest 10 are listed.
  
start                                                                    above lowest (eV an ion)  gap (eV)  moments (μB)
↑ z3 xz2 yz2 z(x2-y2) xyz x(x2-3y2) y(3x2-y2), ↓ xz2 z(x2-y2) y(3x2-y2)  0.0000                    1.93      Gd +7.03,+7.02 Ho +4.01,+4.01
↑ z3 xz2 yz2 z(x2-y2) xyz x(x2-3y2) y(3x2-y2), ↓ yz2 z(x2-y2) x(x2-3y2)  0.0000                    1.93      Gd +7.03,+7.02 Ho +4.01,+4.01
↑ x3 y3 z3 x(y2-z2) y(z2-x2) z(x2-y2) xyz, ↓ x(y2-z2) y(z2-x2) xyz       0.0001                    1.93      Gd +7.03,+7.02 Ho +4.01,+4.01
↑ x3 y3 z3 x(y2-z2) y(z2-x2) z(x2-y2) xyz, ↓ x3 x(y2-z2) y(z2-x2)        0.0002                    1.93      Gd +7.03,+7.02 Ho +4.01,+4.01
↑ z3 xz2 yz2 z(x2-y2) xyz x(x2-3y2) y(3x2-y2), ↓ z3 xz2 y(3x2-y2)        0.0063                    1.93      Gd +7.03,+7.02 Ho +4.01,+4.01
↑ z3 xz2 yz2 z(x2-y2) xyz x(x2-3y2) y(3x2-y2), ↓ xz2 z(x2-y2) xyz        0.0312                    1.70      Gd +7.03,+7.02 Ho +4.01,+4.01
↑ z3 xz2 yz2 z(x2-y2) xyz x(x2-3y2) y(3x2-y2), ↓ z3 xyz x(x2-3y2)        0.0644                    1.69      Gd +7.03,+7.02 Ho +4.01,+4.01
↑ z3 xz2 yz2 z(x2-y2) xyz x(x2-3y2) y(3x2-y2), ↓ z3 xz2 xyz              0.0644                    1.70      Gd +7.03,+7.02 Ho +4.01,+4.01
↑ x3 y3 z3 x(y2-z2) y(z2-x2) z(x2-y2) xyz, ↓ x3 y3 x(y2-z2)              0.0655                    1.51      Gd +7.03,+7.02 Ho +4.01,+4.01
↑ x3 y3 z3 x(y2-z2) y(z2-x2) z(x2-y2) xyz, ↓ x(y2-z2) y(z2-x2) z(x2-y2)  0.0667                    1.71      Gd +7.03,+7.02 Ho +4.01,+4.01

The routes to the ground state at that U, polymorph S354. Each is named for its start, which the run is free to leave. The fillings tried have the nominal charge's count of electrons, or one within an electron of it. Where none of them beat the state that the search began with, an element's lowest filling is that state's
route                          E (eV)         gap (eV)  moments (μB)
lowest of all                  -119210.50724  1.93      Gd +7.03,+7.02 Ho +4.01,+4.01
each element's lowest filling  -119210.50705  1.924     Gd +7.03,+7.02 Ho +4.01,+4.01
Our code's search              -119210.48119  1.917     Gd +7.03,+7.02 Ho -4.01,-4.01
U-ramping                      not converged            none

Unlike fillings after relaxation of the cell and atoms in r²SCAN+U+D4, polymorph S354. The spin orders are calculated on filling 1
state      atoms  volume (Å³ an atom)  space group  E (eV)         gap (eV)  moments (μB)
filling 1  30     30.604               P1           -119213.48798  1.847     Gd +7.03,+7.02 Ho +4.01,+4.01
filling 2  30     30.599               P1           -119213.48711  1.848     Gd +7.03,+7.02 Ho +4.01,+4.01

The primitive cell to which the supercells and wavevectors below refer, and its spins, polymorph S354
a =   6.7810  -0.0279  -0.0039  (Å; length 6.781)
b =   2.3519   7.6096   0.0054  (Å; length 7.965)
c =   3.0190   1.3648  17.7692  (Å; length 18.075)
element  fractional position   moment (μB)
Gd       0.1188 0.1402 0.3618  +7.03
Gd       0.1923 0.9422 0.1046  +7.02
Ho       0.1889 0.4437 0.1032  +4.01
Ho       0.1170 0.6398 0.3594  +4.01

Collinear spin orders in r²SCAN+U, polymorph S354, with the occupation matrices held (which in tests changed such energies by up to about a third): the lowest 14 of 55, each against parallel spins in its own supercell (rows of the matrix on the primitive cell)
supercell    spins         above parallel (meV a primitive cell)  gap (eV)
100/012/003  uuuuududdudu  0.008                                  1.92
100/011/003  uuuududuudud  0.009                                  1.85
100/020/001  ududdudu      0.013                                  1.85
100/011/002  ududdudu      0.014                                  1.85
101/011/002  uduuduuu      0.037                                  1.88
100/010/001  uuud          0.042                                  1.95
101/011/002  ududdudu      0.049                                  1.89
110/020/001  ududdudu      0.049                                  1.89
101/010/002  uuuudddd      0.053                                  1.96
200/010/001  uuuudddd      0.053                                  1.96
100/020/001  ududduud      0.058                                  1.84
100/020/001  udduduud      0.077                                  1.85
101/010/002  uuuddddu      0.087                                  1.96
100/020/001  uuuuuudd      0.087                                  1.84

Orders of polymorph S354 that are left out of that ranking and of the fit
supercell    spins     above parallel (meV a primitive cell)  why
101/011/002  uuuudddd  0.187                                  It lies far off the others' fit, as when an f shell's orbitals turn.





Classical Monte Carlo on the fitted couplings, without anisotropy, polymorph S354. Those that aren't determined keep the damped fit's own values. The order parameter m is the root of the spins' share in their strongest wavevector, and the other columns are the largest cell's. χ is from the net moment's mean square with nothing subtracted, so in a cell with a net moment it grows with the cell
T (K)   m, 384 spins  m, 1280 spins  m, 4032 spins  C (k_B a spin)  χ (μB/T a spin)  net moment / saturation  wavevector
0.0498  0.815         0.829          0.813          0.80            42.4             0.008                    0 0.5 0.5
0.0661  0.762         0.716          0.739          1.11            37.5             0.009                    0 0.5 0.5
0.0877  0.767         0.700          0.661          1.04            42.3             0.011                    0 0.5 0.5
0.116   0.709         0.513          0.486          0.96            41.7             0.012                    0 0.5 0.5
0.154   0.614         0.476          0.432          1.17            39.2             0.014                    0 0.5 0.167
0.205   0.409         0.302          0.206          1.48            45.3             0.017                    0 0.5 0.167
0.272   0.283         0.187          0.116          0.90            49.3             0.021                    0 0.5 0.333
0.361   0.235         0.147          0.090          0.75            35.2             0.020                    0 0.5 0.333

Peaks in that Monte Carlo, polymorph S354
spins  peak of m's variance (K)  maximum of smoothed C (K)  its height (k_B a spin)
384    0.19                      0.178                      1.27
1280   0.04                      0.178                      1.29
4032   0.16                      0.191                      1.43
peak of m's variance for 8 sets of couplings drawn from the fit's errors, each cooled through half as many temperatures, 384 spins (K): 0.18, 0.12, 0.24, 0.12, 0.15, 0.17, 0.07, 0.07
their standard deviation (K): 0.06
m at the lowest temperature (0.0303 K), from the smallest cell to the largest: 0.932, 0.907, 0.888
the largest cell's strongest wavevector at the 24 temperatures below the peak: 0 0.5 0.5 at 21; 0 0.5 0.333 at 2; 0 0.5 0.167 at 1
its highest m there: 0.888

Our DFT code, the run with spin–orbit coupling, polymorph S354. Fully relativistic potentials give this energy a zero of its own.
  R²SCAN+U gives a shell that isn't half full too little orbital moment, in an f shell by several times, so its orbital and total
  moments here are unreliable
Magnetization: |M| = 13.8776 μB,  M = (+13.8776, +0.0012, -0.0019) μB
E sigma→0 (E₀):  -119028.725974 eV
--- Hubbard shell moments (per corrected site; Tr N in electrons; μ in μ_B) ---
  shell 0 (Gd): Tr N=7.0309  μ_S=(+6.9386, -0.0000, -0.0000)  μ_L=(+0.0166, -0.0001, -0.0002)  μ=(+6.9552, -0.0001, -0.0002)
  shell 1 (Gd): Tr N=7.0559  μ_S=(-0.9780, +0.0001, -0.0014)  μ_L=(-0.0259, -0.0030, -0.0007)  μ=(-1.0039, -0.0030, -0.0021)
  shell 2 (Ho): Tr N=10.0004  μ_S=(+3.8897, +0.0003, +0.0001)  μ_L=(+1.0622, +0.0040, +0.0009)  μ=(+4.9519, +0.0043, +0.0010)
  shell 3 (Ho): Tr N=10.0008  μ_S=(+3.8895, +0.0001, -0.0001)  μ_L=(+1.0647, +0.0032, -0.0007)  μ=(+4.9542, +0.0033, -0.0008)

Our DFT code, high-frequency dielectric tensor by linear response in HSE06, polymorph S354, and the hybrid's share of exact exchange
  3.480    0.260    0.083
  0.260    4.329   -0.030
  0.083   -0.030    4.257
3 / trace = 3 / 12.066 = 0.249
Our DFT code warned that the k-mesh looks too coarse for this response.

Starting structure, polymorph S373, from a relaxation in r²SCAN+rVV10 that didn't meet its tolerances
atoms  volume (Å³ an atom)
30     30.910

Our DFT code, linear response in r²SCAN+U, polymorph S373, in a first state, with U in = Gd 4.0 eV, Ho 4.0 eV, cell repeated 1×1×1
Crystal: 30 atoms, lattice volume = 927.293 Å³
The response gave no U.

Mean energy of the shell's filled levels (eV), polymorph S373, and the U at which r²SCAN+U meets HSE06: U in + (HSE06 − at U in) / (at U in + 1 − at U in)
element  measured from                       HSE06   at U in  at U in + 1  U (eV)
Gd       the mean of the filled Br p levels  -4.557  -4.676   -5.214       3.78
Ho       the mean of the filled Br p levels  -4.223  -4.273   -4.851       3.91

Our DFT code, linear response in r²SCAN+U, polymorph S373, in the lowest state of the search below, with U in = Gd 3.78 eV, Ho 3.91 eV, cell repeated 1×1×1
Crystal: 30 atoms, lattice volume = 927.293 Å³
The response gave no U.

Mean energy of the shell's filled levels (eV), polymorph S373, and the U at which r²SCAN+U meets HSE06: U in + (HSE06 − at U in) / (at U in + 1 − at U in)
element  measured from                       HSE06   at U in  at U in + 1  U (eV)
Gd       the mean of the filled Br p levels  -4.557  -4.555   -5.094       3.78
Ho       the mean of the filled Br p levels  -4.223  -4.254   -4.823       3.85

U by element, polymorph S373. The U used comes from the state before the last search, as the mean over that element's sites, and the last column is how far it moves when recalculated in that search's lowest state
element  U used (eV)  from              change (eV)
Gd       3.78         matched to HSE06  0.0
Ho       3.91         matched to HSE06  -0.06

Occupation-matrix control in r²SCAN+U, polymorph S373, Gd with 7 electrons: 1 of 1 starts converged (its two orbital bases give 1 distinct high-spin filling), and the lowest 1 are listed. Heights are counted from the state that the search began with, which lies below them all
start                                              above lowest (eV an ion)  gap (eV)  moments (μB)
↑ x3 y3 z3 x(y2-z2) y(z2-x2) z(x2-y2) xyz, ↓ none  0.0007                    2.17      Gd +7.02,+7.02 Ho +4.01,+4.01

Occupation-matrix control in r²SCAN+U, polymorph S373, Ho with 10 electrons: 63 of 63 starts converged (its two orbital bases give 63 distinct high-spin fillings), and the lowest 10 are listed.
  
start                                                                    above lowest (eV an ion)  gap (eV)  moments (μB)
↑ z3 xz2 yz2 z(x2-y2) xyz x(x2-3y2) y(3x2-y2), ↓ z3 yz2 x(x2-3y2)        0.0000                    2.31      Gd +7.02,+7.02 Ho +4.01,+4.01
↑ z3 xz2 yz2 z(x2-y2) xyz x(x2-3y2) y(3x2-y2), ↓ yz2 z(x2-y2) x(x2-3y2)  0.0001                    2.31      Gd +7.02,+7.02 Ho +4.01,+4.01
↑ z3 xz2 yz2 z(x2-y2) xyz x(x2-3y2) y(3x2-y2), ↓ z3 xz2 y(3x2-y2)        0.0002                    2.31      Gd +7.02,+7.02 Ho +4.01,+4.01
↑ z3 xz2 yz2 z(x2-y2) xyz x(x2-3y2) y(3x2-y2), ↓ xz2 z(x2-y2) y(3x2-y2)  0.0003                    2.31      Gd +7.02,+7.02 Ho +4.01,+4.01
↑ z3 xz2 yz2 z(x2-y2) xyz x(x2-3y2) y(3x2-y2), ↓ yz2 z(x2-y2) xyz        0.0440                    2.19      Gd +7.02,+7.02 Ho +4.01,+4.01
↑ z3 xz2 yz2 z(x2-y2) xyz x(x2-3y2) y(3x2-y2), ↓ xz2 z(x2-y2) xyz        0.0444                    2.19      Gd +7.02,+7.02 Ho +4.01,+4.01
↑ x3 y3 z3 x(y2-z2) y(z2-x2) z(x2-y2) xyz, ↓ z3 y(z2-x2) xyz             0.0445                    2.19      Gd +7.02,+7.02 Ho +4.01,+4.01
↑ z3 xz2 yz2 z(x2-y2) xyz x(x2-3y2) y(3x2-y2), ↓ z3 yz2 xyz              0.0445                    2.19      Gd +7.02,+7.02 Ho +4.01,+4.01
↑ z3 xz2 yz2 z(x2-y2) xyz x(x2-3y2) y(3x2-y2), ↓ z3 xyz y(3x2-y2)        0.0445                    2.19      Gd +7.02,+7.02 Ho +4.01,+4.01
↑ x3 y3 z3 x(y2-z2) y(z2-x2) z(x2-y2) xyz, ↓ y3 z(x2-y2) xyz             0.0445                    2.19      Gd +7.02,+7.02 Ho +4.01,+4.01
